# Thermodynamic integration for F1-1: LiErAlPbBr9

Its self-consistent runs, the preliminary ones and those for corrections included. Energies and band edges depend on the cutoff and k-points, and different programs and functionals share no zero
| Program | Functional | Cutoff (eV) | Cell | Å³/atom | k-points | Energy (eV) | Pressure (GPa) | Largest force (eV/Å) |
| --- | --- | --- | --- | --- | --- | --- | --- | --- |
| VASP | r2scan+rvv10 (4f in the core) | 600 | Li2Pb2Er2Al2Br18 | 31.274 | 10 | −475.45384 | 0.006 | 0.0191 |
| VASP | r2scan+rvv10 (4f in the core) | 600 | Li4Pb4Er4Al4Br36 | 32.953 | 3 | −946.49559 | 0.107 | 2.1576 |
| VASP | r2scan+rvv10 (4f in the core) | 600 | Li4Pb4Er4Al4Br36 | 33.043 | 3 | −944.85726 | 0.211 | 3.5705 |
| VASP | r2scan+rvv10 (4f in the core) | 600 | Li2Pb2Er2Al2Br18 | 36.138 | 5 | −468.53494 | −0.770 | 2.6765 |
| VASP | r2scan+rvv10 (4f in the core) | 600 | Li4Pb4Er4Al4Br36 | 35.367 | 3 | −943.21072 | −0.514 | 2.8521 |
| VASP | r2scan+rvv10 (4f in the core) | 600 | Li4Pb4Er4Al4Br36 | 31.710 | 3 | −946.68377 | 0.526 | 1.7213 |
| VASP | r2scan+rvv10 (4f in the core) | 600 | Li2Pb2Er2Al2Br18 | 38.207 | 5 | −466.02454 | −1.311 | 4.5140 |
| VASP | r2scan+rvv10 (4f in the core) | 600 | Li4Pb4Er4Al4Br36 | 40.670 | 3 | −931.71046 | −0.255 | 5.6267 |
| VASP | r2scan+rvv10 (4f in the core) | 600 | Li4Pb4Er4Al4Br36 | 35.561 | 3 | −941.45726 | −0.039 | 2.4871 |
| VASP | r2scan+rvv10 (4f in the core) | 600 | Li2Pb2Er2Al2Br18 | 40.893 | 5 | −462.82456 | −0.540 | 3.8756 |
| VASP | r2scan+rvv10 (4f in the core) | 600 | Li4Pb4Er4Al4Br36 | 39.542 | 3 | −927.90539 | −0.803 | 3.1813 |
| VASP | r2scan+rvv10 (4f in the core) | 600 | Li4Pb4Er4Al4Br36 | 31.692 | 3 | −948.29942 | −0.002 | 1.6443 |
| VASP | r2scan+rvv10 (4f in the core) | 600 | Li2Pb2Er2Al2Br18 | 42.411 | 5 | −463.69348 | −0.930 | 3.8587 |
| VASP | r2scan+rvv10 (4f in the core) | 600 | Li4Pb4Er4Al4Br36 | 36.051 | 3 | −934.46435 | −0.057 | 3.7763 |
